# Self-consistent phonons for S1: LiAgH2O2

Its self-consistent runs, the preliminary ones and those for corrections included. Energies and band edges depend on the cutoff and k-points, and different programs and functionals share no zero. A gap that is reported also takes in k-points off these meshes
| Program | Functional | Cutoff (eV) | Cell | Å³/atom | k-points | Energy (eV) | Band edges on its mesh (eV) | Pressure (GPa) | Largest force (eV/Å) |
| --- | --- | --- | --- | --- | --- | --- | --- | --- | --- |
| Our DFT code | r2scan+rvv10 | 500 | Li2Ag2O4H4 | 9.621 | 43 | −17954.52896 | 5.7218 7.6733 | −0.291 | 0.0248 |
| Our DFT code | r2scan+rvv10 | 500 | Li2Ag2O4H4 | 9.564 | 43 | −17954.53030 | 5.7884 7.7363 | −0.002 | 0.0026 |
| Our DFT code | r2scan+rvv10 | 500 | Li2Ag2O4H4 | 9.564 | 182 | −17954.53033 | 5.8427 7.7362 | −0.003 | 0.0027 |
| Our DFT code | r2scan+rvv10 | 500 | Li2Ag2O4H4 | 9.564 | 73 | −17954.53034 | 5.8248 7.7362 | −0.003 | 0.0026 |
| Our DFT code | r2scan+rvv10 | 500 | Li8Ag8O16H16 | 9.898 | 19 | −71813.08790 | 5.3907 7.1842 | 0.093 | 7.1968 |
| Our DFT code | r2scan+rvv10 | 500 | Li8Ag8O16H16 | 9.898 | 19 | −71813.41230 | 5.3679 7.2290 | 0.404 | 14.1225 |
| Our DFT code | r2scan+rvv10 | 500 | Li8Ag8O16H16 | 9.898 | 19 | −71813.32237 | 5.1990 6.9621 | −0.782 | 8.7264 |
| Our DFT code | r2scan+rvv10 | 500 | Li8Ag8O16H16 | 9.898 | 19 | −71814.28063 | 5.3545 7.1637 | −1.561 | 5.4024 |
| Our DFT code | r2scan+rvv10 | 500 | Li8Ag8O16H16 | 9.898 | 19 | −71812.96663 | 5.3491 7.2038 | −0.764 | 5.6727 |
| Our DFT code | r2scan+rvv10 | 500 | Li8Ag8O16H16 | 9.898 | 19 | −71813.29701 | 5.2741 7.0816 | −2.406 | 4.6689 |
| Our DFT code | r2scan+rvv10 | 500 | Li8Ag8O16H16 | 9.898 | 19 | −71810.72126 | 5.3900 7.1819 | −0.950 | 13.1144 |
| Our DFT code | r2scan+rvv10 | 500 | Li8Ag8O16H16 | 9.898 | 19 | −71813.96985 | 5.2759 7.0959 | −2.476 | 8.2085 |
| Our DFT code | r2scan+rvv10 | 500 | Li8Ag8O16H16 | 9.898 | 19 | −71812.94486 | 5.3617 7.0951 | −2.164 | 8.3878 |
| Our DFT code | r2scan+rvv10 | 500 | Li8Ag8O16H16 | 9.898 | 19 | −71813.70669 | 5.3375 7.1262 | −2.992 | 6.3177 |
| Our DFT code | r2scan+rvv10 | 500 | Li8Ag8O16H16 | 9.898 | 19 | −71813.06529 | 5.3507 7.1845 | −0.003 | 11.0892 |
| Our DFT code | r2scan+rvv10 | 500 | Li8Ag8O16H16 | 9.898 | 19 | −71812.19860 | 5.4052 7.0702 | −3.135 | 5.5986 |
| Our DFT code | r2scan+rvv10 | 500 | Li8Ag8O16H16 | 9.898 | 19 | −71813.15185 | 5.3259 7.0465 | −2.885 | 5.4365 |
| Our DFT code | r2scan+rvv10 | 500 | Li8Ag8O16H16 | 9.898 | 19 | −71813.02166 | 5.2885 7.0713 | −1.022 | 8.6015 |

Further known sources of error: the form of the fit or interpolation.
